# Phonons of HgCl2 in DFT: Hg3Bi5Cl28

Calculated with VASP (r²SCAN+rVV10) and phonopy.

## The displacements

| Run | Atom | Displacement (Å) | Energy above the undisplaced cell (meV) | Restoring force over displacement (eV/Å²) | Electronic steps |
| --- | --- | --- | --- | --- | --- |
| 1 | Cl 1 | 0.0000 0.0113 0.0165 | 0.69 | 4.604 | 10 |
| 2 | Cl 1 | 0.0200 0.0000 0.0000 | 1.55 | 8.670 | 10 |
| 3 | Cl 17 | 0.0000 0.0113 0.0165 | 0.71 | 4.662 | 10 |
| 4 | Cl 17 | 0.0200 0.0000 0.0000 | 1.80 | 8.182 | 10 |
| 5 | Hg 33 | 0.0000 0.0113 0.0165 | 1.54 | 7.744 | 10 |
| 6 | Hg 33 | 0.0200 0.0000 0.0000 | 3.21 | 16.010 | 10 |
| 7 | Cl 1 | 0.0000 −0.0113 −0.0165 | 1.16 | 4.544 | 10 |
| 8 | Cl 1 | −0.0200 0.0000 0.0000 | 1.84 | 8.217 | 10 |
| 9 | Cl 17 | 0.0000 −0.0113 −0.0165 | 1.18 | 4.691 | 10 |
| 10 | Cl 17 | −0.0200 0.0000 0.0000 | 1.59 | 8.685 | 10 |
| 11 | Hg 33 | 0.0000 −0.0113 −0.0165 | 1.59 | 7.759 | 10 |
| 12 | Hg 33 | −0.0200 0.0000 0.0000 | 3.22 | 15.998 | 10 |

## The run that the report quotes

```
DAV:   4    -0.100236502700E+04   -0.10681E-03   -0.92750E-03   936   0.555E-01    0.591E-01
DAV:   5    -0.100236542992E+04   -0.40292E-03   -0.22104E-03   816   0.117E-01    0.183E-01
DAV:   6    -0.100236532757E+04    0.10235E-03   -0.36004E-04   872   0.128E-01    0.681E-02
DAV:   7    -0.100236534222E+04   -0.14646E-04   -0.99260E-05   912   0.263E-02    0.461E-02
DAV:   8    -0.100236534736E+04   -0.51493E-05   -0.80206E-06   632   0.980E-03    0.277E-02
DAV:   9    -0.100236534891E+04   -0.15407E-05   -0.11810E-06   392   0.413E-03    0.128E-02
DAV:  10    -0.100236535001E+04   -0.11053E-05   -0.10699E-06   400   0.396E-03
   1 F= -.10023654E+04 E0= -.10023654E+04  d E =-.511955E-41
```

```
  FREE ENERGIE OF THE ION-ELECTRON SYSTEM (eV)
  ---------------------------------------------------
  free  energy   TOTEN  =     -1002.36535001 eV

  energy  without entropy=    -1002.36535001  energy(sigma->0) =    -1002.36535001
 POSITION                                       TOTAL-FORCE (eV/Angst)
 -----------------------------------------------------------------------------------
      2.93425      4.40525      6.92107         0.161296     -0.000000      0.121582
      2.93425     -1.46842     11.19106         0.009965      0.000000      0.014385
      2.93425     -1.46842      6.92107         0.009642      0.000000      0.014379
      2.93425     -1.46842      2.65108         0.012665     -0.000000      0.016573
      9.25876      4.40525      8.02390         0.006478     -0.000000     -0.013192
      9.25876     -1.46842     12.29389         0.007675     -0.000000     -0.014120
      9.25876     -1.46842      8.02390         0.007530      0.000000     -0.013921
      9.25876     -1.46842      3.75391         0.006699      0.000000     -0.014349
      9.71479      1.46842      5.88890        -0.009468      0.000124     -0.014377
      9.71479     -4.40525     10.15889        -0.009930     -0.000456     -0.014944
      9.71479      1.46842     14.42888        -0.009468     -0.000124     -0.014377
      9.71479      1.46842     10.15889        -0.009930      0.000456     -0.014944
      3.39027      1.46842      4.78607        -0.007771     -0.001284      0.013204
      3.39027     -4.40525      9.05607        -0.008921     -0.000099      0.014850
      3.39027      1.46842     13.32606        -0.007771      0.001284      0.013204
      3.39027      1.46842      9.05607        -0.008921      0.000099      0.014850
      6.53636     -1.46842     14.06433        -0.002414      0.000000      0.016908
      6.53636     -1.46842      9.79434        -0.005677      0.000000      0.014542
      6.53636     -1.46842      5.52435        -0.005617     -0.000000      0.014580
      6.53636      4.40525      9.79434         0.152205     -0.000000      0.133865
      0.21185     -1.46842     13.69061        -0.010035     -0.000000     -0.013862
      0.21185     -1.46842      9.42062        -0.007960     -0.000000     -0.014452
      0.21185     -1.46842      5.15063        -0.008117     -0.000000     -0.014542
      0.21185      4.40525      9.42062        -0.008980     -0.000000     -0.013681
      6.11267      1.46842      7.28562         0.007194      0.001444     -0.014477
      6.11267      1.46842      3.01563         0.007376     -0.000957     -0.015617
      6.11267     -4.40525      7.28562         0.007194     -0.001444     -0.014477
      6.11267      1.46842     11.55561         0.007376      0.000957     -0.015617
     12.43719      1.46842      7.65935         0.005521     -0.000432      0.014875
     12.43719      1.46842      3.38936         0.005766      0.000072      0.014866
     12.43719     -4.40525      7.65935         0.005521      0.000432      0.014875
     12.43719      1.46842     11.92934         0.005766     -0.000072      0.014866
      4.76159      4.40525      8.35001        -0.319998      0.000000     -0.231280
      4.74159     -1.46842     12.62000        -0.009224     -0.000000      0.003690
      4.74159     -1.46842      8.35001        -0.003618     -0.000000      0.002434
      4.74159     -1.46842      4.08001        -0.009111     -0.000000      0.003674
     11.06611      4.40525      6.59496         0.004728     -0.000000     -0.004052
     11.06611     -1.46842     10.86495         0.002619      0.000000     -0.001802
     11.06611     -1.46842      6.59496         0.002677     -0.000000     -0.001986
     11.06611     -1.46842      2.32497         0.004421      0.000000     -0.002961
      7.90744      1.46842      4.45997         0.001299     -0.000220     -0.001468
      7.90744     -4.40525      8.72996         0.004431      0.005361     -0.001484
      7.90744      1.46842     12.99995         0.001299      0.000220     -0.001468
      7.90744      1.46842      8.72996         0.004431     -0.005361     -0.001484
      1.58293      1.46842      6.21501         0.002789      0.004616      0.003346
      1.58293     -4.40525     10.48500         0.002788     -0.001085      0.000021
      1.58293      1.46842     14.75499         0.002789     -0.004616      0.003346
      1.58293      1.46842     10.48500         0.002788      0.001085      0.000021
 -----------------------------------------------------------------------------------
    total drift:                               -0.001330      0.000001     -0.000597
```

## Frequencies at the wave vectors that the supercell holds, in THz

(0.250, 0.500, 0.000): 0.70 0.70 0.81 0.81 0.98 0.98 1.09 1.09 1.28 1.28 1.44 1.44 2.09 2.09 2.37 2.37 2.77 2.77 3.21 3.21 3.64 3.64 4.13 4.13 4.28 4.28 4.60 4.60 9.26 9.26 9.41 9.41 10.80 10.80 11.01 11.01

(0.500, 0.000, 0.000): 0.94 0.94 0.96 0.96 1.01 1.01 1.06 1.06 1.34 1.34 1.44 1.44 2.51 2.51 2.71 2.71 2.83 2.83 3.64 3.64 3.96 3.96 4.11 4.11 4.12 4.12 4.26 4.26 9.33 9.33 9.52 9.52 10.84 10.84 11.03 11.03
